# A search for the first reaction for F1-1: SrLi2ThO4

Its self-consistent runs, the preliminary ones and those for corrections included. Energies and band edges depend on the cutoff and k-points, and different programs and functionals share no zero
| Program | Functional | Cutoff (eV) | Cell | Å³/atom | k-points | Energy (eV) | Pressure (GPa) | Largest force (eV/Å) |
| --- | --- | --- | --- | --- | --- | --- | --- | --- |
| VASP | r2scan+rvv10 (spin) | 500 | Li2O1 | 7.961 | 16 | −19.90133 |  | 0.0000 |
| VASP | r2scan+rvv10 | 600 | Li2O1 | 7.968 | 10 | −19.90801 | 0.002 | 0.0000 |
| VASP | r2scan+rvv10 | 600 | Li2O1 | 7.968 | 35 | −19.90823 | 0.003 | 0.0000 |
| VASP | r2scan+rvv10 (spin) | 500 | Sr1O1 | 17.213 | 10 | −31.40362 |  | 0.0000 |
| VASP | r2scan+rvv10 | 600 | Sr1O1 | 16.991 | 10 | −31.40399 | 0.029 | 0.0000 |
| VASP | r2scan+rvv10 | 600 | Sr1O1 | 16.991 | 29 | −31.40436 | 0.030 | 0.0000 |
| VASP | r2scan+rvv10 (spin) | 500 | Th1O2 | 14.642 | 10 | −97.56986 |  | 0.0000 |
| VASP | r2scan+rvv10 | 600 | Th1O2 | 14.566 | 8 | −97.57000 | 0.072 | 0.0000 |
| VASP | r2scan+rvv10 | 600 | Th1O2 | 14.566 | 22 | −97.57022 | 0.070 | 0.0000 |
| VASP | r2scan+rvv10 | 600 | O1H2 | 650.000 | 1 | −15.06425 | −0.002 | 0.0013 |
| VASP | r2scan+rvv10 | 600 | O1H2 | 650.000 | 1 | −15.06426 | −0.002 | 0.0012 |
| VASP | r2scan+rvv10 (spin) | 500 | H24O12 | 7.553 | 6 | −189.25167 |  | 0.1471 |
| VASP | r2scan+rvv10 | 600 | H24O12 | 7.623 | 6 | −189.36404 | 0.038 | 0.0119 |
| VASP | r2scan+rvv10 | 600 | H24O12 | 7.623 | 16 | −189.36406 | −0.232 | 0.0119 |
| VASP | r2scan+rvv10 (spin) | 500 | H24O12 | 7.799 | 6 | −189.14530 |  | 0.1302 |
| VASP | r2scan+rvv10 | 600 | H24O12 | 7.701 | 6 | −189.29033 | 0.054 | 0.0072 |
| VASP | r2scan+rvv10 | 600 | H24O12 | 7.701 | 18 | −189.29000 | −0.189 | 0.0077 |
| VASP | r2scan+rvv10 (spin) | 500 | H8O4 | 6.227 | 12 | −63.04217 |  | 0.1829 |
| VASP | r2scan+rvv10 | 600 | H8O4 | 6.064 | 12 | −63.09340 | 0.126 | 0.0226 |
| VASP | r2scan+rvv10 | 600 | H8O4 | 6.064 | 40 | −63.09294 | −0.169 | 0.0225 |
| VASP | r2scan+rvv10 (spin) | 500 | Li8H8O8 | 7.588 | 9 | −145.86341 |  | 0.0946 |
| VASP | r2scan+rvv10 | 600 | Li8H8O8 | 7.556 | 7 | −145.95356 | −0.006 | 0.0033 |
| VASP | r2scan+rvv10 | 600 | Li8H8O8 | 7.556 | 20 | −145.95392 | −0.167 | 0.0033 |
